# Excerpts of the magnetic runs: TbPrHf2F14 (part 3 of 3)

These runs are our DFT code's, and start from VASP's structure. Unless another functional is named they are based on r²SCAN, with a Hubbard U where the polymorph has one.

The nominal charges in TbPrHf2F14 are Tb +3, Pr +3, Hf +4 and F -1.

Occupation-matrix control in r²SCAN+U, polymorph S52, Pr with 2 electrons: 37 of 37 starts converged, and the lowest 13 end within 1 meV an ion of each other.
  
above lowest (eV an ion)  gap (eV)  moments (μB)
0.0000                    4.21      Pr |m| 1.90 to 1.90 Tb |m| 5.89 to 5.90

Occupation-matrix control in r²SCAN+U, polymorph S52, Tb with 8 electrons: 11 of 11 starts converged (its two orbital bases give 11 distinct high-spin fillings), and the lowest 10 are listed.
  
start                                                       above lowest (eV an ion)  gap (eV)  moments (μB)
↑ z3 xz2 yz2 z(x2-y2) xyz x(x2-3y2) y(3x2-y2), ↓ yz2        0.0000                    4.20      Pr |m| 1.90 to 1.90 Tb |m| 5.89 to 5.90
↑ x3 y3 z3 x(y2-z2) y(z2-x2) z(x2-y2) xyz, ↓ y(z2-x2)       0.0168                    4.12      Pr |m| 1.90 to 1.90 Tb |m| 5.89 to 5.90
↑ x3 y3 z3 x(y2-z2) y(z2-x2) z(x2-y2) xyz, ↓ x(y2-z2)       0.0332                    4.12      Pr |m| 1.90 to 1.90 Tb |m| 5.89 to 5.90
↑ x3 y3 z3 x(y2-z2) y(z2-x2) z(x2-y2) xyz, ↓ z(x2-y2)       0.0822                    4.06      Pr |m| 1.90 to 1.90 Tb |m| 5.89 to 5.90
↑ x3 y3 z3 x(y2-z2) y(z2-x2) z(x2-y2) xyz, ↓ xyz            0.1026                    4.02      Pr |m| 1.90 to 1.90 Tb |m| 5.89 to 5.90
↑ x3 y3 z3 x(y2-z2) y(z2-x2) z(x2-y2) xyz, ↓ z3             0.2027                    3.74      Pr |m| 1.90 to 1.90 Tb |m| 5.89 to 5.90
↑ x3 y3 z3 x(y2-z2) y(z2-x2) z(x2-y2) xyz, ↓ x3             0.2152                    3.76      Pr |m| 1.90 to 1.90 Tb |m| 5.89 to 5.90
↑ x3 y3 z3 x(y2-z2) y(z2-x2) z(x2-y2) xyz, ↓ y3             0.2253                    3.73      Pr |m| 1.90 to 1.90 Tb |m| 5.89 to 5.90
↑ z3 xz2 yz2 z(x2-y2) xyz x(x2-3y2) y(3x2-y2), ↓ x(x2-3y2)  0.2684                    3.68      Pr |m| 1.90 to 1.90 Tb |m| 5.89 to 5.90
↑ z3 xz2 yz2 z(x2-y2) xyz x(x2-3y2) y(3x2-y2), ↓ xz2        1.0672                    3.51      Pr |m| 1.90 to 1.90 Tb |m| 1.97 to 5.90

The routes to the ground state at that U, polymorph S52. Each is named for its start, which the run is free to leave. The fillings tried have the nominal charge's count of electrons, or one within an electron of it. Where none of them beat the state that the search began with, an element's lowest filling is that state's
route                          E (eV)         gap (eV)  moments (μB)
lowest of all                  -179227.95434  4.205     Pr +1.90,+1.90,+1.90 Tb +5.89,+5.90,-5.89
each element's lowest filling  -179227.95393  4.201     Pr +1.90,+1.90,+1.90 Tb +5.89,+5.90,+5.89
Our code's search              -179227.95434  4.205     Pr +1.90,+1.90,+1.90 Tb +5.89,+5.90,-5.89
U-ramping                      not converged            none

Unlike fillings after relaxation of the cell and atoms in r²SCAN+U+D4, polymorph S52. The spin orders are calculated on filling 3
state      atoms  volume (Å³ an atom)  space group  E (eV)         gap (eV)  moments (μB)
filling 1  54     15.694               P1           -179230.19912  4.406     Pr +1.89,+1.89,+1.89 Tb +5.90,+5.90,+5.90
filling 2  54     15.701               P1           -179230.18122  4.404     Pr +1.89,+1.89,+1.89 Tb +5.90,+5.90,+5.90
filling 3  54     15.696               P1           -179230.19923  4.403     Pr +1.89,+1.89,+1.89 Tb +5.90,+5.90,+5.90

The primitive cell to which the supercells and wavevectors below refer, and its spins, polymorph S52
a =   5.6424   0.0045   0.0049  (Å; length 5.642)
b =  -0.1652  11.3782   0.0031  (Å; length 11.379)
c =  -0.2038  -1.7264  13.2011  (Å; length 13.315)
element  fractional position   moment (μB)
Pr       0.3490 0.4328 0.8869  +1.90
Pr       0.7680 0.5673 0.1126  +1.89
Pr       0.3031 0.7614 0.5494  +1.89
Tb       0.8026 0.9058 0.7765  +5.90
Tb       0.3140 0.0947 0.2217  +5.90
Tb       0.8145 0.2383 0.4477  +5.90

Collinear spin orders in r²SCAN+U, polymorph S52, with the occupation matrices held (which in tests changed such energies by up to about a third): the lowest 14 of 38, each against parallel spins in its own supercell (rows of the matrix on the primitive cell)
supercell    spins         above parallel (meV a primitive cell)  gap (eV)
100/010/001  uuuddu        -0.456                                 4.40
100/010/002  ududdududuud  -0.455                                 4.40
100/010/001  uuduud        -0.452                                 4.40
100/010/001  uuudud        -0.451                                 4.40
100/010/002  udududdududu  -0.450                                 4.40
100/020/001  uuudduddduud  -0.450                                 4.40
100/011/002  udududdududu  -0.450                                 4.40
100/011/002  ududdududuud  -0.449                                 4.40
100/010/001  uududu        -0.449                                 4.40
100/010/001  uddudu        -0.403                                 4.41
100/010/001  ududdu        -0.402                                 4.41
100/010/001  ududud        -0.393                                 4.41
100/010/001  uuddud        -0.346                                 4.40
100/010/001  uudddu        -0.346                                 4.40

The order that is called the lowest from here on, polymorph S52
uuuddu in 100/010/001

Heisenberg fit, E = −Σ J s·s′ over pairs of unit spins within 7.0 Å, polymorph S52: 38 orders, rms energy 0.295 meV, rms miss of an order that is left out 0.016 meV
pair   distance (Å)  pairs a cell  J (meV)  error (meV)
Pr–Pr  3.93–3.93     1             0.019    0.002
Pr–Pr  4.62–4.62     1             0.005    0.002
Pr–Pr  5.64–5.64     3             0.001    0.001
Pr–Pr  6.21–6.21     1             0.000    0.002
Pr–Pr  6.55–6.62     2             0.000    0.001
Pr–Tb  4.26–4.35     2             -0.027   0.001
Pr–Tb  6.14–6.19     2             -0.000   0.001
Pr–Tb  6.26–6.28     4             -0.001   0.001
Pr–Tb  6.41–6.50     3             0.000    0.001
Pr–Tb  6.55–6.65     7             -0.001   0.001
Pr–Tb  6.69–6.69     2             0.001    0.001
Tb–Tb  4.25–4.33     2             -0.085   0.001
Tb–Tb  5.64–5.64     3             0.002    0.001
Tb–Tb  6.15–6.15     1             -0.001   0.002
Tb–Tb  6.64–6.69     2             0.000    0.001




Classical Monte Carlo on the fitted couplings, without anisotropy, polymorph S52. The order parameter m is the root of the spins' share in their strongest wavevector, and the other columns are the largest cell's. χ is from the net moment's mean square with nothing subtracted, so in a cell with a net moment it grows with the cell
T (K)   m, 288 spins  m, 960 spins  m, 4032 spins  C (k_B a spin)  χ (μB/T a spin)  net moment / saturation  wavevector
0.0158  0.900         0.903         0.893          1.04            30.7             0.005                    0 0.5 0.5
0.021   0.866         0.865         0.864          1.07            37.8             0.007                    0 0.5 0.5
0.0278  0.802         0.824         0.818          1.15            36.7             0.008                    0 0.5 0.5
0.0369  0.725         0.730         0.727          1.17            33.2             0.009                    0 0.5 0.5
0.049   0.540         0.617         0.584          1.00            41.2             0.011                    0 0.5 0.5
0.0651  0.481         0.340         0.234          0.98            41.4             0.013                    0 0.375 0.333
0.0864  0.411         0.288         0.175          0.96            36.4             0.014                    0 0.375 0.5
0.115   0.384         0.262         0.153          0.71            21.4             0.012                    0 0.5 0.333

Peaks in that Monte Carlo, polymorph S52
spins  peak of m's variance (K)  maximum of smoothed C (K)  its height (k_B a spin)
288    0.05                      0.0457                     1.23
960    0.06                      0.049                      1.26
4032   0.05                      0.0565                     1.24
peak of m's variance for 8 sets of couplings drawn from the fit's errors, each cooled through half as many temperatures, 288 spins (K): 0.08, 0.01, 0.04, 0.05, 0.04, 0.03, 0.02, 0.07
their standard deviation (K): 0.02
m at the lowest temperature (0.0137 K), from the smallest cell to the largest: 0.912, 0.916, 0.911
the largest cell's strongest wavevector at the 19 temperatures below the peak: 0 0.5 0.5 at 19
its highest m there: 0.911

The lowest order after its own relaxation in r²SCAN+U+D4, polymorph S52
state         atoms  volume (Å³ an atom)  space group  E (eV)         gap (eV)  moments (μB)
lowest order  54     15.696               P1           -179230.19969  4.41      Pr +1.89,+1.89,+1.89 Tb -5.90,-5.90,+5.90



Our DFT code, the run with spin–orbit coupling, polymorph S52. Fully relativistic potentials give this energy a zero of its own.
  R²SCAN+U gives a shell that isn't half full too little orbital moment, in an f shell by several times, so its orbital and total
  moments here are unreliable
Magnetization: |M| = 3.9633 μB,  M = (-3.9633, +0.0006, +0.0014) μB
E sigma→0 (E₀):  -178967.284917 eV
--- Hubbard shell moments (per corrected site; Tr N in electrons; μ in μ_B) ---
  shell 0 (Pr): Tr N=2.1478  μ_S=(+0.0042, +0.0004, -0.0003)  μ_L=(-0.1659, -0.0435, +0.0097)  μ=(-0.1617, -0.0430, +0.0095)
  shell 1 (Pr): Tr N=2.1434  μ_S=(+1.9550, -0.0001, -0.0005)  μ_L=(-0.4243, +0.0001, +0.0039)  μ=(+1.5307, -0.0000, +0.0034)
  shell 2 (Pr): Tr N=2.1481  μ_S=(+0.0041, +0.0004, +0.0024)  μ_L=(-0.1847, -0.0184, -0.1483)  μ=(-0.1806, -0.0181, -0.1459)
  shell 3 (Tb): Tr N=8.0079  μ_S=(-5.8751, -0.0000, -0.0002)  μ_L=(-0.4031, +0.0014, -0.0022)  μ=(-6.2782, +0.0014, -0.0023)
  shell 4 (Tb): Tr N=8.0083  μ_S=(-5.8749, +0.0001, -0.0001)  μ_L=(-0.4026, +0.0030, -0.0009)  μ=(-6.2775, +0.0031, -0.0011)
  (the other shells' lines are left out)

Our DFT code, high-frequency dielectric response in HSE06, polymorph S52
The run left the spins that it started with, so it sets no share of exact exchange, and the final method is HSE06+D4.

On the structure relaxed in HSE06+D4, polymorph S52 (54 atoms, P1, 15.818 Å³ an atom). The gaps are between the points of a coarse k-mesh, and so are upper limits
method and order          E (eV)         gap (eV)  net moment (μB)  moments (μB)
HSE06+D4, lowest order    -179025.98065  5.112     -4.0             Pr +1.89,+1.89,-1.89 Tb -5.90,-5.90,+5.89
HSE06+D4, parallel spins  -179025.98064  5.112     12.0             Pr +1.89,+1.89,+1.89 Tb +5.90,-5.90,+5.89
runs in which some moments turned over or changed size, to under a third, and which so ended in another state than they started in: that relaxation; the first row; the second row

The lowest order's own cell after that relaxation, and its moments over 0.3 μB, polymorph S52. Some moments turned over or were lost in that relaxation, so this is no longer the lowest order
a =   5.6889  -0.0008   0.0001  (Å; length 5.689)
b =  -0.1771  11.3827   0.0272  (Å; length 11.384)
c =  -0.2150  -1.6991  13.1868  (Å; length 13.298)
element  fractional position   moment (μB)
Pr       0.3521 0.4322 0.8868  +1.89
Pr       0.3037 0.7609 0.5494  +1.89
Tb       0.8035 0.9055 0.7769  -5.90
Tb       0.3134 0.0952 0.2213  +5.90
Tb       0.8143 0.2386 0.4476  +5.89

Our DFT code, HSE06+D4, polymorph S52: the lowest order once more, with slower mixing and whole bands filled, since none of the final hybrid runs ended in it. It is on the structure that r²SCAN+U+D4 relaxed, at 500 eV and on a 2×1×1 k-mesh
Crystal: 54 atoms, lattice volume = 847.572 Å³
Magnetization: 0.0000 μB (273.0000 up, 273.0000 down)
Absolute magnetization: 24.1832 μB (∫|ρ↑−ρ↓|, with the PAW one-centre terms)
E sigma→0 (E₀):  -179025.952267 eV
gap on that mesh (eV): 5.118
element  moment in r²SCAN+U (μB)  in HSE06 (μB)
Pr       +1.90                    +1.90
Pr       +1.89                    +1.90
Pr       +1.89                    +1.90
Tb       -5.90                    -5.90
Tb       -5.91                    -5.90
Tb       +5.90                    +5.89

Starting structure, polymorph S54, as r²SCAN+rVV10 relaxed it
atoms  volume (Å³ an atom)
36     15.611

Our DFT code, linear response in r²SCAN+U, polymorph S54, in a first state, with U in = Pr 4.0 eV, Tb 4.0 eV, cell repeated 2×1×1
Crystal: 72 atoms, lattice volume = 1124.014 Å³
The response gave no U.

Mean energy of the shell's filled levels (eV), polymorph S54, and the U at which r²SCAN+U meets HSE06: U in + (HSE06 − at U in) / (at U in + 1 − at U in)
element  measured from                      HSE06  at U in  at U in + 1  U (eV)
Pr       the mean of the filled F p levels  3.925  2.585    2.071        1.39
Tb       the mean of the filled F p levels  0.221  -0.506   -1.052       2.67

Our DFT code, linear response in r²SCAN+U, polymorph S54, in the lowest state of the search below, with U in = Pr 1.39 eV, Tb 2.67 eV, cell repeated 2×1×1
Crystal: 72 atoms, lattice volume = 1124.014 Å³
The response gave no U.

Mean energy of the shell's filled levels (eV), polymorph S54, and the U at which r²SCAN+U meets HSE06: U in + (HSE06 − at U in) / (at U in + 1 − at U in)
element  measured from                      HSE06  at U in  at U in + 1  U (eV)
Pr       the mean of the filled F p levels  3.925  3.935    3.418        1.41
Tb       the mean of the filled F p levels  0.221  0.221    -0.33        2.67

U by element, polymorph S54. The U used comes from the state before the last search, as the mean over that element's sites, and the last column is how far it moves when recalculated in that search's lowest state
element  U used (eV)  from              change (eV)
Pr       1.39         matched to HSE06  0.02
Tb       2.67         matched to HSE06  0.0

Occupation-matrix control in r²SCAN+U, polymorph S54, Pr with 2 electrons: 12 of 37 starts converged (its two orbital bases give 37 distinct high-spin fillings), and the lowest 10 are listed. Heights are counted from the state that the search began with, which lies below them all.
  
start                         above lowest (eV an ion)  gap (eV)  moments (μB)
↑ z3 y(z2-x2), ↓ none         0.0042                    2.51      Pr +1.90,+1.90 Tb +5.88,+5.88
↑ z3 y(3x2-y2), ↓ none        0.0045                    2.50      Pr +1.90,+1.90 Tb +5.88,+5.88
↑ z3 yz2, ↓ none              0.0357                    2.52      Pr +1.90,+1.90 Tb +5.88,+5.88
↑ y3 z(x2-y2), ↓ none         0.0357                    2.52      Pr +1.90,+1.90 Tb +5.88,+5.88
↑ y3 z3, ↓ none               0.0385                    2.48      Pr +1.90,+1.90 Tb +5.88,+5.88
↑ xz2 xyz, ↓ none             0.2229                    1.92      Pr +1.90,+1.90 Tb +5.88,+5.88
↑ x3 y(z2-x2), ↓ none         1.4500                    2.48      Pr -1.90,+1.90 Tb +0.00,+5.88
↑ z(x2-y2) y(3x2-y2), ↓ none  1.6068                    2.15      Pr +1.90,+1.90 Tb +5.88,-1.96
↑ x3 y3, ↓ none               1.7302                    2.04      Pr +1.90,+0.00 Tb +0.00,+5.88
↑ yz2 x(x2-3y2), ↓ none       1.8840                    1.69      Pr +1.90,-0.00 Tb +1.96,+5.88

Occupation-matrix control in r²SCAN+U, polymorph S54, Tb with 8 electrons: 6 of 11 starts converged (its two orbital bases give 11 distinct high-spin fillings), and the lowest 6 are listed. Heights are counted from the state that the search began with, which lies below them all.
  
start                                                  above lowest (eV an ion)  gap (eV)  moments (μB)
↑ x3 y3 z3 x(y2-z2) y(z2-x2) z(x2-y2) xyz, ↓ z(x2-y2)  0.0754                    2.47      Pr +1.90,+1.90 Tb +5.88,+5.88
↑ x3 y3 z3 x(y2-z2) y(z2-x2) z(x2-y2) xyz, ↓ xyz       0.1023                    2.44      Pr +1.90,+1.90 Tb +5.89,+5.89
↑ x3 y3 z3 x(y2-z2) y(z2-x2) z(x2-y2) xyz, ↓ z3        0.2029                    2.13      Pr +1.90,+1.90 Tb +5.89,+5.89
↑ x3 y3 z3 x(y2-z2) y(z2-x2) z(x2-y2) xyz, ↓ y3        0.2140                    2.12      Pr +1.90,+1.90 Tb +5.89,+5.89
↑ x3 y3 z3 x(y2-z2) y(z2-x2) z(x2-y2) xyz, ↓ x3        0.2229                    2.12      Pr +1.90,+1.90 Tb +5.89,+5.89
↑ z3 xz2 yz2 z(x2-y2) xyz x(x2-3y2) y(3x2-y2), ↓ yz2   3.4707                    2.66      Pr -0.00,+0.00 Tb +0.00,-0.00

U-ramping in r²SCAN+U, polymorph S54
share of U  E (eV)         gap (eV)
0           -119486.63449  0.638
0.1         -119486.55712  0.798
0.2         -119486.48781  0.996
0.4         -119486.35129  1.389
0.6         -119486.21885  1.781
0.8         -119486.09047  2.173
1           -119485.96584  2.457

The routes to the ground state at that U, polymorph S54. Each is named for its start, which the run is free to leave. The fillings tried have the nominal charge's count of electrons, or one within an electron of it. Where none of them beat the state that the search began with, an element's lowest filling is that state's
route                          E (eV)         gap (eV)  moments (μB)
lowest of all                  -119485.96584  2.457     Pr +1.90,+1.90 Tb +5.88,+5.88
each element's lowest filling  -119485.9613   2.475     Pr +1.90,+1.90 Tb +5.88,+5.88
Our code's search              -119485.96145  2.481     Pr -1.90,-1.90 Tb +5.88,+5.88
U-ramping                      -119485.96584  2.457     Pr +1.90,+1.90 Tb +5.88,+5.88

Unlike fillings after relaxation of the cell and atoms in r²SCAN+U+D4, polymorph S54. The spin orders are calculated on filling 3
state      atoms  volume (Å³ an atom)  space group  E (eV)         gap (eV)  moments (μB)
filling 1  36     15.975               C2           -119487.46457  2.515     Pr +1.89,+1.89 Tb +5.89,+5.89
filling 2  36     15.896               C2           -119487.43845  2.489     Pr +1.89,+1.89 Tb +5.89,+5.89
filling 3  36     15.975               C2           -119487.46457  2.515     Pr +1.89,+1.89 Tb +5.89,+5.89

The same in HSE06+D4, polymorph S54
state      E (eV)         gap (eV)  moments (μB)
filling 3  -119350.67486  5.155     Pr +1.89,+1.89 Tb +5.89,+5.89
filling 2  -119350.65996  5.161     Pr +1.89,+1.89 Tb +5.89,+5.89

The primitive cell to which the supercells and wavevectors below refer, and its spins, polymorph S54
a =   4.2051  -4.2097  -0.0008  (Å; length 5.950)
b =   4.2048   4.2095  -0.0008  (Å; length 5.950)
c =  -2.5432  -0.0001  16.2453  (Å; length 16.443)
element  fractional position   moment (μB)
Pr       0.1293 0.2720 0.3424  +1.89
Pr       0.7282 0.8710 0.6572  +1.89
Tb       0.8759 0.7165 0.1545  +5.89
Tb       0.2838 0.1243 0.8452  +5.89

Collinear spin orders in r²SCAN+U, polymorph S54, with the occupation matrices held (which in tests changed such energies by up to about a third): the lowest 14 of 20, each against parallel spins in its own supercell (rows of the matrix on the primitive cell)
supercell    spins     above parallel (meV a primitive cell)  gap (eV)
100/010/002  uudddduu  -0.389                                 2.51
100/011/002  uuduuddd  -0.382                                 2.52
100/010/002  udduduud  -0.380                                 2.52
100/010/001  uddu      -0.379                                 2.52
100/010/001  uudd      -0.376                                 2.51
101/011/002  uuuudddd  -0.262                                 2.52
100/011/002  uuuudddd  -0.244                                 2.52
100/011/002  ududdudu  -0.241                                 2.52
100/010/001  uuud      -0.196                                 2.51
100/010/001  uduu      -0.188                                 2.52
101/011/002  uuuuuudd  -0.187                                 2.51
101/011/002  uduuduuu  -0.184                                 2.51
101/011/002  uuudddud  -0.184                                 2.52
101/011/002  uduuuddd  -0.183                                 2.52

The order that is called the lowest from here on, polymorph S54
uddu in 100/010/001
It lies 0.010 meV a primitive cell above uudddduu in 100/010/002, and is taken because a near-tie goes to the earlier supercell in a fixed list, and to parallel spins.





Classical Monte Carlo on the fitted couplings, without anisotropy, polymorph S54. Those that aren't determined keep the damped fit's own values. The order parameter m is the root of the spins' share in their strongest wavevector, and the other columns are the largest cell's. χ is from the net moment's mean square with nothing subtracted, so in a cell with a net moment it grows with the cell
T (K)   m, 288 spins  m, 1600 spins  m, 3136 spins  C (k_B a spin)  χ (μB/T a spin)  net moment / saturation  wavevector
0.0151  0.868         0.888          0.889          1.08            1.46e+05         0.456                    0 0 0
0.0201  0.824         0.840          0.854          1.06            1.01e+05         0.437                    0 0 0
0.0266  0.744         0.779          0.799          1.12            6.68e+04         0.409                    0 0 0
0.0353  0.482         0.688          0.709          1.16            3.95e+04         0.362                    0 0 0
0.0469  0.413         0.448          0.584          1.09            2.02e+04         0.298                    0 0 0
0.0622  0.394         0.278          0.245          0.92            1.15e+03         0.080                    0 0 0.25
0.0826  0.366         0.213          0.164          1.01            288              0.043                    0 0 0.25
0.11    0.341         0.181          0.136          0.93            136              0.035                    0 0 0.25

Peaks in that Monte Carlo, polymorph S54
spins  peak of m's variance (K)  maximum of smoothed C (K)  its height (k_B a spin)
288    0.03                      0.126                      1.19
1600   0.06                      0.0231                     1.11
3136   0.05                      0.0503                     1.22
peak of m's variance for 8 sets of couplings drawn from the fit's errors, each cooled through half as many temperatures, 288 spins (K): 0.12, 0.12, 0.03, 0.15, 0.01, 0.13, 0.11, 0.14
their standard deviation (K): 0.05
m at the lowest temperature (0.00745 K), from the smallest cell to the largest: 0.935, 0.941, 0.951
the largest cell's strongest wavevector at the 27 temperatures below the peak: 0 0 0 at 27
its highest m there: 0.951

The lowest order after its own relaxation in r²SCAN+U+D4, polymorph S54
state         atoms  volume (Å³ an atom)  space group  E (eV)         gap (eV)  moments (μB)
lowest order  36     15.975               C2           -119487.46496  2.521     Pr +1.89,-1.89 Tb -5.89,+5.89



Our DFT code, the run with spin–orbit coupling, polymorph S54. Fully relativistic potentials give this energy a zero of its own.
  R²SCAN+U gives a shell that isn't half full too little orbital moment, in an f shell by several times, so its orbital and total
  moments here are unreliable
Magnetization: |M| = 1.9809 μB,  M = (-1.9809, +0.0012, +0.0002) μB
E sigma→0 (E₀):  -119312.391112 eV
--- Hubbard shell moments (per corrected site; Tr N in electrons; μ in μ_B) ---
  shell 0 (Pr): Tr N=2.1935  μ_S=(+0.0063, +0.0039, -0.0003)  μ_L=(-0.0803, -0.2607, +0.0169)  μ=(-0.0740, -0.2568, +0.0166)
  shell 1 (Pr): Tr N=2.1894  μ_S=(-1.9533, -0.0016, +0.0005)  μ_L=(+0.3870, +0.0335, -0.0030)  μ=(-1.5664, +0.0319, -0.0025)
  shell 2 (Tb): Tr N=8.0140  μ_S=(-5.8663, -0.0008, -0.0002)  μ_L=(-0.3971, -0.0125, -0.0034)  μ=(-6.2634, -0.0132, -0.0036)
  shell 3 (Tb): Tr N=8.0140  μ_S=(+5.8663, -0.0008, +0.0002)  μ_L=(+0.3969, -0.0127, +0.0035)  μ=(+6.2632, -0.0134, +0.0037)

Our DFT code, high-frequency dielectric response in HSE06, polymorph S54
The run left the spins that it started with, so it sets no share of exact exchange, and the final method is HSE06+D4.

On the structure relaxed in HSE06+D4, polymorph S54 (36 atoms, C2, 16.059 Å³ an atom). The gaps are between the points of a coarse k-mesh, and so are upper limits
method and order          E (eV)         gap (eV)  net moment (μB)  moments (μB)
HSE06+D4, lowest order    -119350.69489  5.184     -4.0             Pr -1.89,-1.89 Tb -5.89,+5.89
HSE06+D4, parallel spins  -119346.46492  4.016     4.0              Pr +1.89,-1.89 Tb -1.96,+5.89
runs in which some moments turned over or changed size, to under a third, and which so ended in another state than they started in: the first row; the second row
runs in which an ion fell to a lower spin than it had in that relaxation, so that their energies don't compare spin orders: the second row

The lowest order's own cell after that relaxation, and its moments over 0.3 μB, polymorph S54
a =   4.2151  -4.2141  -0.0038  (Å; length 5.960)
b =   4.2153   4.2144  -0.0038  (Å; length 5.961)
c =  -2.5611  -0.0001  16.2746  (Å; length 16.475)
element  fractional position   moment (μB)
Pr       0.1313 0.2719 0.3424  +1.89
Pr       0.7283 0.8689 0.6573  -1.89
Tb       0.8765 0.7178 0.1549  -5.89
Tb       0.2824 0.1237 0.8447  +5.89

Our DFT code, HSE06+D4, polymorph S54: the lowest order once more, with slower mixing and whole bands filled, since none of the final hybrid runs ended in it. It is on the structure that r²SCAN+U+D4 relaxed, at 500 eV and on a 2×2×1 k-mesh
Crystal: 36 atoms, lattice volume = 575.106 Å³
Magnetization: 0.0000 μB (182.0000 up, 182.0000 down)
Absolute magnetization: 16.1166 μB (∫|ρ↑−ρ↓|, with the PAW one-centre terms)
E sigma→0 (E₀):  -119350.691402 eV
gap on that mesh (eV): 5.206
element  moment in r²SCAN+U (μB)  in HSE06 (μB)
Pr       +1.89                    +1.89
Pr       -1.89                    -1.89
Tb       -5.89                    -5.89
Tb       +5.89                    +5.89

Starting structure, polymorph S55, as r²SCAN+rVV10 relaxed it
atoms  volume (Å³ an atom)
54     15.383

Our DFT code, linear response in r²SCAN+U, polymorph S55, in a first state, with U in = Pr 4.0 eV, Tb 4.0 eV, cell repeated 1×1×1
Crystal: 54 atoms, lattice volume = 830.687 Å³
Pr (atom 42 and its equivalents): n₀ = 2.1447, χ₀ = -0.0362 eV⁻¹, χ = -0.0344 eV⁻¹, U = 1.454 eV
Pr (atom 43 and its equivalents): n₀ = 2.1432, χ₀ = -0.0361 eV⁻¹, χ = -0.0343 eV⁻¹, U = 1.460 eV
Pr (atom 44 and its equivalents): n₀ = 2.1453, χ₀ = -0.0355 eV⁻¹, χ = -0.0338 eV⁻¹, U = 1.439 eV
Tb (atom 45 and its equivalents): n₀ = 8.0097, χ₀ = -0.0136 eV⁻¹, χ = -0.0134 eV⁻¹, U = 1.162 eV
Tb (atom 46 and its equivalents): n₀ = 8.0090, χ₀ = -0.0136 eV⁻¹, χ = -0.0134 eV⁻¹, U = 1.178 eV
Tb (atom 47 and its equivalents): n₀ = 8.0093, χ₀ = -0.0136 eV⁻¹, χ = -0.0134 eV⁻¹, U = 1.161 eV

Mean energy of the shell's filled levels (eV), polymorph S55, and the U at which r²SCAN+U meets HSE06: U in + (HSE06 − at U in) / (at U in + 1 − at U in)
element  measured from                      HSE06  at U in  at U in + 1  U (eV)
Pr       the mean of the filled F p levels  3.814  2.474    1.959        1.4
Tb       the mean of the filled F p levels  0.221  -0.502   -1.048       2.68

Our DFT code, linear response in r²SCAN+U, polymorph S55, in the lowest state of the search below, with U in = Pr 1.4 eV, Tb 2.68 eV, cell repeated 1×1×1
Crystal: 54 atoms, lattice volume = 830.687 Å³
The response gave no U.

U by element, polymorph S55. The U used comes from the state before the last search, as the mean over that element's sites, and the last column is how far it moves when recalculated in that search's lowest state
element  U used (eV)  from              change (eV)
Pr       1.4          matched to HSE06  no usable value
Tb       2.68         matched to HSE06  no usable value

Occupation-matrix control in r²SCAN+U, polymorph S55, Pr with 2 electrons: 3 of 10 starts converged (its two orbital bases give 37 distinct high-spin fillings), and the lowest 3 are listed. Heights are counted from the state that the search began with, which lies below them all.
  
start                    above lowest (eV an ion)  gap (eV)  moments (μB)
↑ xz2 yz2, ↓ none        1.0589                    2.19      Pr |m| 1.90 to 1.90 Tb |m| 0.00 to 5.89
↑ xz2 y(3x2-y2), ↓ none  2.1082                    1.95      Pr |m| 0.00 to 1.90 Tb |m| 0.00 to 0.00
↑ x3 x(y2-z2), ↓ none    2.2254                    1.84      Pr |m| 0.00 to 1.90 Tb |m| 0.00 to 1.96

Occupation-matrix control in r²SCAN+U, polymorph S55, Tb with 8 electrons: 2 of 10 starts converged (its two orbital bases give 11 distinct high-spin fillings), and the lowest 2 are listed.
  
start                                                  above lowest (eV an ion)  gap (eV)  moments (μB)
↑ x3 y3 z3 x(y2-z2) y(z2-x2) z(x2-y2) xyz, ↓ x(y2-z2)  0.0000                    2.06      Pr |m| 0.00 to 1.90 Tb |m| 5.89 to 5.90
↑ z3 xz2 yz2 z(x2-y2) xyz x(x2-3y2) y(3x2-y2), ↓ yz2   2.6959                    0.99      Pr |m| 0.00 to 1.90 Tb |m| 0.00 to 3.93

U-ramping in r²SCAN+U, polymorph S55
share of U  E (eV)         gap (eV)
0           not converged

The routes to the ground state at that U, polymorph S55. Each is named for its start, which the run is free to leave. The fillings tried have the nominal charge's count of electrons, or one within an electron of it. Where none of them beat the state that the search began with, an element's lowest filling is that state's
route                          E (eV)         gap (eV)  moments (μB)
lowest of all                  -179228.9708   2.416     Pr -1.90,-1.90,-1.90 Tb +5.89,+5.90,-5.89
each element's lowest filling  not converged            none
Our code's search              -179228.9708   2.416     Pr -1.90,-1.90,-1.90 Tb +5.89,+5.90,-5.89
U-ramping                      not converged            none

Unlike fillings after relaxation of the cell and atoms in r²SCAN+U+D4, polymorph S55. The spin orders are calculated on filling 2
state      atoms  volume (Å³ an atom)  space group  E (eV)         gap (eV)  moments (μB)
filling 1  54     15.654               P1           -179221.36962  0.703     Pr +1.90,+0.00,-0.00 Tb -1.97,-1.97,-3.93
filling 2  54     15.655               P1           -179228.33059  2.41      Pr +1.90,+1.89,+1.90 Tb +0.00,+5.90,+5.90

The same in HSE06+D4, polymorph S55
state      E (eV)         gap (eV)  moments (μB)
filling 2  -179021.3711   4.895     Pr -1.90,+1.89,+1.90 Tb +0.00,+5.90,+5.89
filling 1  -179017.06326  3.942     Pr +1.90,+0.00,+1.90 Tb -1.97,-1.97,-5.89

The primitive cell to which the supercells and wavevectors below refer, and its spins, polymorph S55
a =   5.6583   0.0046   0.0015  (Å; length 5.658)
b =  -0.1627   8.2588  -0.0050  (Å; length 8.260)
c =  -0.2019   4.1412  18.0877  (Å; length 18.557)
element  fractional position   moment (μB)
Pr       0.3242 0.5400 0.7797  +1.90
Pr       0.7451 0.7933 0.8852  +1.89
Pr       0.2930 0.1981 0.1192  +1.90
Tb       0.7790 0.1348 0.5488  +5.90
Tb       0.7923 0.4676 0.2219  +5.90
The search's lowest state had opposed moments. At least one of them, on Tb, is too small in this relaxed state to count among these spins, so every order below may lie above a state that keeps it.
An atom of Tb ended this relaxation with a far smaller moment than the search's lowest state has, so this is probably an excited state, and what is calculated from it is unreliable



Orders of polymorph S55 that are left out of that ranking and of the fit
supercell    spins       above parallel (meV a primitive cell)  why
100/010/001  ddudu       2661.082                               It lies far off the others' fit, as when an f shell's orbitals turn.
101/010/002  uuudddduud  -1907.616                              The parallel start in this cell ended well above those in other cells.
101/010/002  uuduuuuddu  -1907.633                              The parallel start in this cell ended well above those in other cells.







The lowest order after its own relaxation in r²SCAN+U+D4, polymorph S55
state         atoms  volume (Å³ an atom)  space group  E (eV)         gap (eV)  moments (μB)
lowest order  54     15.655               P1           -179228.33088  2.409     Pr +1.90,+1.89,+1.90 Tb +0.00,-5.90,-5.90
An atom of Tb ended this relaxation with a far smaller moment than the search's lowest state has, so this is probably an excited state, and what is calculated from it is unreliable



Our DFT code, the run with spin–orbit coupling, polymorph S55. Fully relativistic potentials give this energy a zero of its own.
  R²SCAN+U gives a shell that isn't half full too little orbital moment, in an f shell by several times, so its orbital and total
  moments here are unreliable
Magnetization: |M| = 0.0030 μB,  M = (-0.0021, -0.0020, -0.0006) μB
E sigma→0 (E₀):  -178969.393213 eV
--- Hubbard shell moments (per corrected site; Tr N in electrons; μ in μ_B) ---
  shell 0 (Pr): Tr N=2.1895  μ_S=(+1.9547, -0.0001, -0.0002)  μ_L=(-0.4159, -0.0016, +0.0020)  μ=(+1.5389, -0.0017, +0.0017)
  shell 1 (Pr): Tr N=2.1887  μ_S=(+1.9546, -0.0001, -0.0002)  μ_L=(-0.4152, -0.0015, +0.0014)  μ=(+1.5394, -0.0016, +0.0012)
  shell 2 (Pr): Tr N=2.1836  μ_S=(+1.9468, -0.0017, -0.0001)  μ_L=(-0.4178, +0.0388, -0.0011)  μ=(+1.5289, +0.0371, -0.0012)
  shell 3 (Tb): Tr N=8.0141  μ_S=(+5.8668, -0.0001, -0.0001)  μ_L=(+0.4019, +0.0001, -0.0020)  μ=(+6.2688, -0.0001, -0.0021)
  shell 4 (Tb): Tr N=8.0134  μ_S=(-5.8671, -0.0001, -0.0001)  μ_L=(-0.4039, +0.0011, -0.0027)  μ=(-6.2710, +0.0010, -0.0028)
  (the other shells' lines are left out)

Our DFT code, high-frequency dielectric response in HSE06, polymorph S55
The run left the spins that it started with, so it sets no share of exact exchange, and the final method is HSE06+D4.


